# Searches of neighbouring compositions: Na5Zn3CuSi3Se3Cl18

DFT here is VASP in r²SCAN+rVV10. “The potential” is a learned interatomic potential.

Si2SeCl6, as DFT relaxed it:
P-1; a 6.432, b 8.196, c 9.665, α 90.9, β 91.5, γ 106.1
Si 2i 0.813 0.702 0.826
Si 2i 0.333 0.719 0.313
Se 2i 0.071 0.470 0.321
Cl 2i 0.627 0.701 0.380
Cl 2i 0.635 0.180 0.878
Cl 2i 0.476 0.265 0.236
Cl 2i 0.048 0.925 0.818
Cl 2i 0.210 0.380 0.977
Cl 2i 0.770 0.127 0.555
Si has 4 Se/Cl at 2.02–2.26 Å.

The relaxation of Si2SeCl6 on the coarser k-mesh, printed by the script:
step   energy/eV  volume/Å³  force/(eV/Å)  pressure/GPa  cycles
   1  -155.58286    489.385        0.1781         0.638       8
   2   -155.5784    499.238        0.1714         0.447      11
   3  -155.59403    489.206        0.0035         0.071       9

VASP's OSZICAR for Si2SeCl6, on the final 4×3×3 k-mesh:
       N       E                     dE             d eps       ncg     rms          rms(c)
DAV:   1    -0.155622733679E+03   -0.15562E+03   -0.29598E+00  3112   0.784E+00    0.451E+00
DAV:   2    -0.155595361370E+03    0.27372E-01   -0.88510E-02  3584   0.109E+00    0.300E+00
DAV:   3    -0.155596136497E+03   -0.77513E-03   -0.54128E-02  3448   0.691E-01    0.202E-01
DAV:   4    -0.155594627528E+03    0.15090E-02   -0.64128E-03  3360   0.285E-01    0.107E-01
DAV:   5    -0.155594613336E+03    0.14192E-04   -0.11638E-03  3672   0.946E-02    0.685E-02
DAV:   6    -0.155594625560E+03   -0.12224E-04   -0.14289E-04  3632   0.383E-02    0.280E-02
DAV:   7    -0.155594628473E+03   -0.29129E-05   -0.16260E-05  3112   0.168E-02
   1 F= -.15559463E+03 E0= -.15559463E+03  d E =-.197578E-20

SiSeCl2, as DFT relaxed it:
P21; a 8.484, b 5.504, c 9.621, α 90.0, β 105.9, γ 90.0
Si 2a 0.326 0.895 0.701
Si 2a 0.009 0.879 0.881
Se 2a 0.181 0.634 0.800
Se 2a 0.170 0.121 0.054
Cl 2a 0.144 0.578 0.279
Cl 2a 0.817 0.605 0.457
Cl 2a 0.522 0.613 0.151
Cl 2a 0.535 0.174 0.387
Si has 4 Se/Cl at 2.03–2.28 Å.

The relaxation of SiSeCl2 on the coarser k-mesh, printed by the script:
step   energy/eV  volume/Å³  force/(eV/Å)  pressure/GPa  cycles
   1  -155.00615    428.826        0.1752         0.737       7
   2  -155.00563    437.455        0.1726          0.52      10
   3   -155.0177    432.183        0.0039         0.061      10

VASP's OSZICAR for SiSeCl2, on the final 4×3×3 k-mesh:
       N       E                     dE             d eps       ncg     rms          rms(c)
DAV:   1    -0.155052855283E+03   -0.15505E+03   -0.25175E+00  2196   0.746E+00    0.410E+00
DAV:   2    -0.155019012639E+03    0.33843E-01   -0.87967E-02  2416   0.117E+00    0.275E+00
DAV:   3    -0.155020552608E+03   -0.15400E-02   -0.62423E-02  2368   0.751E-01    0.225E-01
DAV:   4    -0.155018255060E+03    0.22975E-02   -0.87177E-03  2304   0.338E-01    0.105E-01
DAV:   5    -0.155018291954E+03   -0.36894E-04   -0.14013E-03  2576   0.105E-01    0.588E-02
DAV:   6    -0.155018295780E+03   -0.38259E-05   -0.12542E-04  2520   0.381E-02    0.238E-02
DAV:   7    -0.155018296736E+03   -0.95643E-06   -0.11177E-05  1944   0.154E-02
   1 F= -.15501830E+03 E0= -.15501830E+03  d E =-.279432E-17

Na2SiCl6, as DFT relaxed it:
P21; a 5.423, b 5.423, c 15.732, α 90.0, β 90.1, γ 90.0
Na 2a 0.006 0.810 0.583
Na 2a 0.497 0.300 0.583
Si 2a 0.750 0.556 0.153
Cl 2a 0.031 0.837 0.775
Cl 2a 0.506 0.801 0.593
Cl 2a 0.035 0.271 0.921
Cl 2a 0.004 0.810 0.406
Cl 2a 0.465 0.841 0.921
Cl 2a 0.531 0.775 0.224
Na has 6 Cl at 2.72–3.04 Å; Si has 4 Cl at 2.02 Å.

The relaxation of Na2SiCl6 on the coarser k-mesh, printed by the script:
step   energy/eV  volume/Å³  force/(eV/Å)  pressure/GPa  cycles
   1  -130.68496     471.69        0.2177         0.233      13
   2  -130.69063    462.302        0.2238          0.45      11
   3  -130.69911    462.697        0.0116         0.091      13

VASP's OSZICAR for Na2SiCl6, on the final 4×4×2 k-mesh:
       N       E                     dE             d eps       ncg     rms          rms(c)
DAV:   1    -0.130734749679E+03   -0.13073E+03   -0.28394E+00  3736   0.970E+00    0.334E+00
DAV:   2    -0.130733183200E+03    0.15665E-02   -0.46590E-01  3680   0.277E+00    0.259E+00
DAV:   3    -0.130709115505E+03    0.24068E-01   -0.44975E-02  4160   0.127E+00    0.977E-01
DAV:   4    -0.130704387460E+03    0.47280E-02   -0.29883E-02  4048   0.606E-01    0.260E-01
DAV:   5    -0.130702568197E+03    0.18193E-02   -0.34325E-03  4040   0.212E-01    0.200E-01
DAV:   6    -0.130700782074E+03    0.17861E-02   -0.81203E-04  3824   0.108E-01    0.108E-01
DAV:   7    -0.130699550842E+03    0.12312E-02   -0.13236E-03  4040   0.152E-01    0.588E-02
DAV:   8    -0.130699327989E+03    0.22285E-03   -0.43995E-04  3912   0.970E-02    0.389E-02
DAV:   9    -0.130699198106E+03    0.12988E-03   -0.21663E-04  4024   0.778E-02    0.227E-02
DAV:  10    -0.130699224038E+03   -0.25932E-04   -0.18655E-04  3544   0.372E-02    0.290E-02
DAV:  11    -0.130699221817E+03    0.22207E-05   -0.90664E-06  2832   0.126E-02
   1 F= -.13069922E+03 E0= -.13069922E+03  d E =-.142350E-11

CuSiSeCl3, as DFT relaxed it:
P1; a 6.582, b 9.374, c 10.132, α 92.3, β 90.1, γ 90.0
Si 0.674 0.554 0.746
Si 0.753 0.904 0.269
Si 0.175 0.480 0.269
Si 0.252 0.131 0.747
Cu 0.891 0.288 0.933
Cu 0.258 0.381 0.974
Cu 0.758 0.653 0.041
Cu 0.392 0.746 0.083
Se 0.621 0.441 0.936
Se 0.660 0.896 0.056
Se 0.122 0.593 0.079
Se 0.159 0.138 0.959
Cl 0.182 0.609 0.434
Cl 0.102 0.976 0.638
Cl 0.454 0.704 0.727
Cl 0.695 0.716 0.359
Cl 0.953 0.331 0.288
Cl 0.194 0.318 0.657
Cl 0.556 0.088 0.732
Cl 0.446 0.375 0.259
Cl 0.603 0.058 0.378
Cl 0.681 0.424 0.581
Cl 0.946 0.659 0.756
Cl 0.057 0.946 0.284
Si has 4 Se/Cl at 2.02–2.26 Å; Cu has 2 or 3 Se at 2.28–2.49 Å.

The relaxation of CuSiSeCl3 on the coarser k-mesh, printed by the script:
step   energy/eV  volume/Å³  force/(eV/Å)  pressure/GPa  cycles
   1  -225.46288    635.854        0.3445         0.241      10
   2  -225.46895    623.217        0.3425         0.443      12
   3  -225.50737     622.97        0.1101         0.067      12
   4  -225.51513    625.421        0.0496         0.055      12
   5  -225.51773    626.712        0.0132         0.032      14
   6  -225.51802    624.659        0.0193         0.083      13

VASP's OSZICAR for CuSiSeCl3, on the final 4×3×3 k-mesh:
       N       E                     dE             d eps       ncg     rms          rms(c)
DAV:   1    -0.225680231037E+03   -0.22568E+03   -0.45575E+00  4988   0.116E+01    0.561E+00
DAV:   2    -0.225565091131E+03    0.11514E+00   -0.16055E+00  5848   0.160E+01    0.381E+00
DAV:   3    -0.225531805124E+03    0.33286E-01   -0.33827E-01  6552   0.660E+00    0.222E+00
DAV:   4    -0.225540243520E+03   -0.84384E-02   -0.10189E-01  7088   0.286E+00    0.847E-01
DAV:   5    -0.225536118888E+03    0.41246E-02   -0.28208E-02  5688   0.193E+00    0.231E-01
DAV:   6    -0.225536410301E+03   -0.29141E-03   -0.88401E-03  7128   0.501E-01    0.121E-01
DAV:   7    -0.225536372793E+03    0.37508E-04   -0.11555E-03  6472   0.311E-01    0.692E-02
DAV:   8    -0.225536386184E+03   -0.13391E-04   -0.35459E-04  6696   0.182E-01    0.309E-02
DAV:   9    -0.225536387082E+03   -0.89832E-06   -0.39393E-05  3832   0.600E-02
   1 F= -.22553639E+03 E0= -.22553639E+03  d E =-.591032E-24

SiSe2, as DFT relaxed it:
P21/c; a 6.423, b 8.297, c 6.148, α 90.0, β 102.4, γ 90.0
Si 4e 0.122 0.365 0.617
Se 4e 0.237 0.608 0.509
Se 4e 0.255 0.137 0.493
Si has 4 Se at 2.28–2.29 Å.

The relaxation of SiSe2 on the coarser k-mesh, printed by the script:
step   energy/eV  volume/Å³  force/(eV/Å)  pressure/GPa  cycles
   1  -154.07758    342.602        0.0575        -0.604       8
   2  -154.10506    335.788        0.0558        -0.418       9
   3    -154.138    327.252         0.039        -0.176       9
   4  -154.14978    320.349        0.0451         0.057       9
   5  -154.15077    319.713        0.0133          0.06       8
   6  -154.15102    320.049        0.0042         0.033       9

VASP's OSZICAR for SiSe2, on the final 4×4×3 k-mesh:
       N       E                     dE             d eps       ncg     rms          rms(c)
DAV:   1    -0.154199075495E+03   -0.15420E+03   -0.16361E+00  2014   0.615E+00    0.306E+00
DAV:   2    -0.154157887254E+03    0.41188E-01   -0.84382E-02  2322   0.129E+00    0.212E+00
DAV:   3    -0.154160687028E+03   -0.27998E-02   -0.68704E-02  2194   0.822E-01    0.390E-01
DAV:   4    -0.154158345598E+03    0.23414E-02   -0.15556E-02  2082   0.505E-01    0.191E-01
DAV:   5    -0.154158219413E+03    0.12618E-03   -0.13324E-03  2200   0.163E-01    0.574E-02
DAV:   6    -0.154158218985E+03    0.42844E-06   -0.10556E-04  2636   0.411E-02    0.249E-02
DAV:   7    -0.154158216639E+03    0.23460E-05   -0.15490E-05  2112   0.137E-02
   1 F= -.15415822E+03 E0= -.15415822E+03  d E =-.489194E-16

SiCl4, as DFT relaxed it:
C2/c; a 11.209, b 5.286, c 10.397, α 90.0, β 117.5, γ 90.0
Si 4e 0.000 0.725 0.250
Cl 8f 0.882 0.944 0.303
Cl 8f 0.883 0.495 0.579
Si has 4 Cl at 2.02 Å.

The relaxation of SiCl4 on the coarser k-mesh, printed by the script:
step  energy/eV  volume/Å³  force/(eV/Å)  pressure/GPa  cycles
   1  -77.90845    344.427        0.0188        -0.556       8
   2  -77.93538    337.584        0.0196        -0.538       9
   3  -78.00098    321.209        0.0409        -0.461      10
   4  -78.05788    306.319         0.069        -0.319      10
   5  -78.10686    290.804        0.0832        -0.097       9
   6  -78.13405     273.08        0.0755         0.259      10
   7  -78.13462    273.052        0.0202         0.097      10
   8  -78.13466    273.439        0.0263        -0.014      11
   9  -78.13489    273.161        0.0028         0.073      10

VASP's OSZICAR for SiCl4, on the final 5×4×3 k-mesh:
       N       E                     dE             d eps       ncg     rms          rms(c)
DAV:   1    -0.781464519822E+02   -0.78146E+02   -0.17201E+00  3026   0.783E+00    0.345E+00
DAV:   2    -0.781355117238E+02    0.10940E-01   -0.47013E-02  3372   0.991E-01    0.231E+00
DAV:   3    -0.781351796598E+02    0.33206E-03   -0.21766E-02  3401   0.594E-01    0.138E-01
DAV:   4    -0.781348880619E+02    0.29160E-03   -0.15540E-03  3540   0.199E-01    0.882E-02
DAV:   5    -0.781348881741E+02   -0.11216E-06   -0.23129E-04  3598   0.621E-02    0.533E-02
DAV:   6    -0.781348991376E+02   -0.10964E-04   -0.33751E-05  3540   0.268E-02    0.187E-02
DAV:   7    -0.781349007563E+02   -0.16186E-05   -0.47519E-06  2629   0.126E-02
   1 F= -.78134901E+02 E0= -.78134901E+02  d E =-.110779E-16

Cu5Si2Se7, as DFT relaxed it:
C2; a 12.110, b 5.544, c 8.566, α 90.0, β 98.7, γ 90.0
Cu 2b 0.000 0.726 0.500
Cu 4c 0.642 0.244 0.935
Cu 4c 0.711 0.734 0.641
Si 4c 0.927 0.221 0.782
Se 4c 0.857 0.478 0.581
Se 2a 0.000 0.472 0.000
Se 4c 0.568 0.486 0.716
Se 4c 0.784 0.997 0.852
Si has 4 Se at 2.28–2.39 Å; Cu has 4 Se at 2.37–2.42 Å.

The relaxation of Cu5Si2Se7 on the coarser k-mesh, printed by the script:
step   energy/eV  volume/Å³  force/(eV/Å)  pressure/GPa  cycles
   1  -174.22387    288.188        0.1634        -0.894      12
   2  -174.23353    282.462         0.173         0.663      14
   3   -174.2543    284.239        0.0137        -0.008      12

VASP's OSZICAR for Cu5Si2Se7, on the final 7×6×4 k-mesh:
       N       E                     dE             d eps       ncg     rms          rms(c)
DAV:   1    -0.175004177538E+03   -0.17500E+03   -0.68663E+00 19528   0.258E+01    0.961E+00
DAV:   2    -0.174620866503E+03    0.38331E+00   -0.85268E+00 16304   0.486E+01    0.698E+00
DAV:   3    -0.174263759845E+03    0.35711E+00   -0.21597E+00 16464   0.244E+01    0.228E+00
DAV:   4    -0.174260582893E+03    0.31770E-02   -0.37737E-01 19240   0.849E+00    0.121E+00
DAV:   5    -0.174266426622E+03   -0.58437E-02   -0.56534E-02 20744   0.211E+00    0.979E-01
DAV:   6    -0.174265802941E+03    0.62368E-03   -0.22898E-02 16432   0.287E+00    0.278E-01
DAV:   7    -0.174265721767E+03    0.81174E-04   -0.42675E-03 16928   0.131E+00    0.224E-01
DAV:   8    -0.174265582636E+03    0.13913E-03   -0.98964E-04 16208   0.558E-01    0.874E-02
DAV:   9    -0.174265597337E+03   -0.14701E-04   -0.26979E-04 21872   0.137E-01    0.405E-02
DAV:  10    -0.174265594893E+03    0.24444E-05   -0.41689E-05 13536   0.121E-01
   1 F= -.17426559E+03 E0= -.17425003E+03  d E =-.311283E-01

The lowest states of the two searches for Na2ZnSiSeCl6, in the potential:
group  atoms  Å³/atom  meV/atom
P1        44    27.28       0.0
P1        44    27.25       1.5
Cc        22    26.57       3.2
Pc        22    26.57       3.6
P1        44    27.66       3.8
P1        44    27.80       4.6
P1        22    25.77       4.7
P1        44    27.26       4.8
Cc        22    25.58       7.5
P1        22    25.94       7.9
Pc        22    26.21       8.2
P1        22    26.16       9.3

The lowest of them:
P1; a 6.582, b 11.745, c 15.810, α 81.4, β 83.3, γ 89.8
Na 0.084 0.983 0.786
Na 0.234 0.688 0.212
Na 0.350 0.922 0.008
Na 0.851 0.643 0.991
Na 0.798 0.467 0.776
Na 0.351 0.196 0.210
Na 0.357 0.425 0.992
Na 0.837 0.148 0.000
Zn 0.285 0.671 0.826
Zn 0.687 0.867 0.173
Zn 0.507 0.142 0.832
Zn 0.926 0.373 0.168
Si 0.075 0.764 0.629
Si 0.618 0.663 0.364
Si 0.320 0.285 0.647
Si 0.878 0.173 0.365
Se 0.369 0.761 0.680
Se 0.501 0.832 0.315
Se 0.483 0.125 0.684
Se 0.022 0.340 0.312
Cl 0.550 0.042 0.118
Cl 0.087 0.507 0.874
Cl 0.428 0.429 0.688
Cl 0.013 0.041 0.309
Cl 0.511 0.616 0.490
Cl 0.946 0.606 0.623
Cl 0.560 0.744 0.088
Cl 0.582 0.605 0.879
Cl 0.931 0.652 0.359
Cl 0.099 0.848 0.507
Cl 0.029 0.875 0.141
Cl 0.138 0.799 0.910
Cl 0.607 0.375 0.127
Cl 0.697 0.991 0.887
Cl 0.853 0.847 0.700
Cl 0.529 0.535 0.300
Cl 0.570 0.159 0.355
Cl 0.014 0.273 0.697
Cl 0.090 0.546 0.109
Cl 0.189 0.105 0.908
Cl 0.897 0.137 0.493
Cl 0.325 0.322 0.518
Cl 0.625 0.293 0.890
Cl 0.104 0.250 0.085
Na has 5 or 6 Se/Cl at 2.67–3.25 Å; Zn has 4 Se/Cl at 2.25–2.41 Å; Si has 4 Se/Cl at 2.02–2.19 Å.

The lowest states of the two searches for NaZnCuSiSeCl6, in the potential:
group  atoms  Å³/atom  meV/atom
P-1       22    25.75       0.0
P-1       22    25.90       0.5
P-1       22    25.76       0.5
P1        11    24.90       5.4
P1        11    24.89       5.4
P1        11    24.92       5.4
P1        11    24.93       5.4
P1        22    26.09       5.5
P1        22    24.90       5.5
P1        22    24.97       5.6
P1        22    24.87       5.7
P1        44    26.28       5.9

The lowest of them:
P-1; a 7.085, b 7.370, c 11.323, α 73.6, β 88.7, γ 87.1
Na 2i 0.537 0.784 0.897
Zn 2i 0.728 0.779 0.192
Si 2i 0.969 0.632 0.683
Cu 2i 0.285 0.754 0.198
Se 2i 0.993 0.328 0.689
Cl 2i 0.500 0.905 0.296
Cl 2i 0.730 0.747 0.591
Cl 2i 0.193 0.777 0.600
Cl 2i 0.461 0.437 0.860
Cl 2i 0.947 0.678 0.854
Cl 2i 0.246 0.987 0.990
Na has 6 Cl at 2.69–3.03 Å; Zn has 4 Se/Cl at 2.29–2.39 Å; Si has 4 Se/Cl at 2.02–2.22 Å; Cu has 4 Se/Cl at 2.34–2.50 Å.

The lowest states of the two searches for NaZnSiSeCl5, in the potential:
group  atoms  Å³/atom  meV/atom
P21       18    26.57       0.0
P1        18    25.61       0.6
P1        18    25.84       0.9
P1        36    25.58       1.0
P1        18    25.83       1.0
P1        36    25.63       1.3
P1        18    25.83       1.4
P21       18    26.56       5.4
P1        36    26.40       5.5
P1        36    26.50       5.7
P1        18    26.16       6.0
P1        18    26.37       6.0

The lowest of them:
P21; a 7.682, b 6.340, c 9.917, α 90.0, β 98.0, γ 90.0
Na 2a 0.131 0.056 0.650
Zn 2a 0.614 0.963 0.433
Si 2a 0.772 0.972 0.112
Se 2a 0.440 0.325 0.794
Cl 2a 0.769 0.296 0.111
Cl 2a 0.982 0.387 0.796
Cl 2a 0.852 0.825 0.562
Cl 2a 0.377 0.824 0.533
Cl 2a 0.247 0.379 0.085
Na has 6 Se/Cl at 2.64–3.10 Å; Zn has 4 Se/Cl at 2.26–2.39 Å; Si has 4 Se/Cl at 2.03–2.20 Å.

The lowest states of the two searches for NaSiSeCl3, in the potential:
group    atoms  Å³/atom  meV/atom
Cm          12    26.92       0.0
P21         12    26.29       0.0
P1          24    26.27       0.0
P1          24    26.30       0.0
Fmm2        12    26.94       0.3
P1          12    26.42       0.5
C2/c        24    26.79       0.5
C2/c        24    26.72       0.6
P1          24    26.64       0.7
P212121     24    27.88       2.3
P212121     24    27.87       2.3
P1          24    27.90       2.8

The lowest of them:
P1; a 5.315, b 5.320, c 11.525, α 95.1, β 95.1, γ 91.8
Na 0.245 0.918 0.500
Na 0.751 0.411 0.499
Si 0.969 0.136 0.876
Si 0.033 0.200 0.124
Se 0.766 0.933 0.006
Se 0.235 0.402 0.994
Cl 0.259 0.426 0.543
Cl 0.279 0.017 0.230
Cl 0.723 0.318 0.770
Cl 0.151 0.890 0.770
Cl 0.851 0.445 0.230
Cl 0.737 0.904 0.457
Na has 6 Cl at 2.70–3.23 Å; Si has 4 Se/Cl at 2.03–2.26 Å.

The lowest states of the two searches for CuSiSeCl3, in the potential:
group  atoms  Å³/atom  meV/atom
P1        24    26.49       0.0
P21       24    26.01       0.9
P1        24    26.39       1.0
P1        24    25.68       1.4
P1        24    26.45       2.7
P1        24    26.65       3.1
P1        24    26.38       3.2
P1        24    27.16       3.5
P1        24    26.44       3.8
P21/c     24    26.94       5.0
P1        24    26.10       6.0
P1        24    26.89       6.1

The lowest of them:
P1; a 6.678, b 9.401, c 10.131, α 91.6, β 90.1, γ 90.1
Si 0.675 0.552 0.745
Si 0.751 0.903 0.268
Si 0.175 0.482 0.271
Si 0.247 0.131 0.747
Cu 0.888 0.284 0.932
Cu 0.274 0.382 0.974
Cu 0.774 0.652 0.042
Cu 0.390 0.751 0.084
Se 0.629 0.443 0.936
Se 0.663 0.893 0.056
Se 0.129 0.592 0.079
Se 0.162 0.142 0.959
Cl 0.183 0.613 0.431
Cl 0.094 0.977 0.644
Cl 0.456 0.700 0.725
Cl 0.698 0.717 0.361
Cl 0.953 0.336 0.291
Cl 0.193 0.317 0.654
Cl 0.544 0.085 0.730
Cl 0.440 0.375 0.264
Cl 0.599 0.056 0.372
Cl 0.679 0.421 0.584
Cl 0.942 0.656 0.751
Cl 0.048 0.949 0.285
Si has 4 Se/Cl at 2.02–2.25 Å; Cu has 2 or 3 Se at 2.28–2.47 Å.

The lowest states of the two searches for Si2SeCl6, in the potential:
group  atoms  Å³/atom  meV/atom
P-1       18    27.19       0.0
P-1       18    28.00       0.4
C2        18    27.32       0.5
C2         9    27.53       1.1
C2         9    27.55       1.1
P-1       18    27.39       1.2
P-1       18    27.78       1.3
P1        18    27.47       1.6
P1        18    27.48       1.6
P1        18    27.61       2.4
P-1       18    28.46       2.6
C2/c      18    28.43       4.9

The lowest of them:
P-1; a 6.432, b 8.194, c 9.677, α 90.9, β 91.4, γ 106.3
Si 2i 0.813 0.701 0.825
Si 2i 0.333 0.718 0.312
Se 2i 0.072 0.470 0.321
Cl 2i 0.627 0.701 0.379
Cl 2i 0.635 0.182 0.878
Cl 2i 0.476 0.267 0.235
Cl 2i 0.047 0.925 0.817
Cl 2i 0.209 0.381 0.979
Cl 2i 0.769 0.128 0.556
Si has 4 Se/Cl at 2.02–2.25 Å.

The lowest states of the two searches for SiSeCl2, in the potential:
group    atoms  Å³/atom  meV/atom
P21         16    26.80       0.0
P21/c       16    26.47       0.1
P21/c       16    26.48       0.1
P21/c       16    26.55       0.6
P-1         16    26.55       0.6
Pc          16    26.57       1.1
P-1         16    27.30       1.3
P1          16    26.64       2.1
P-1          8    27.21       2.2
Cc           8    26.84       2.4
Cc           8    26.84       2.4
P212121     16    26.74       2.5

The lowest of them:
P21; a 8.458, b 5.485, c 9.610, α 90.0, β 105.9, γ 90.0
Si 2a 0.325 0.395 0.702
Si 2a 0.009 0.378 0.882
Se 2a 0.180 0.134 0.800
Se 2a 0.170 0.621 0.053
Cl 2a 0.144 0.078 0.278
Cl 2a 0.819 0.105 0.455
Cl 2a 0.524 0.113 0.151
Cl 2a 0.536 0.675 0.387
Si has 4 Se/Cl at 2.02–2.27 Å.

The lowest states of the two searches for Na2SiCl6, in the potential:
group   atoms  Å³/atom  meV/atom
P-421m     18    26.20       0.0
P-421m     18    26.18       0.0
P-1        18    26.45       2.2
P2/c       18    26.46       2.2
Cm         18    26.84       4.3
Cm         18    26.80       4.3
P1         54    27.80       6.9
P1         36    27.55       7.1
P1         54    27.95       7.1
P1         54    26.89       7.1
P-1        36    27.10       8.0
P1         36    27.54       8.1

The lowest of them:
P21; a 5.444, b 5.443, c 15.916, α 90.0, β 90.0, γ 90.0
Na 2a 0.996 0.190 0.583
Na 2a 0.504 0.697 0.583
Si 2a 0.250 0.445 0.152
Cl 2a 0.966 0.162 0.777
Cl 2a 0.497 0.197 0.592
Cl 2a 0.964 0.731 0.921
Cl 2a 0.996 0.191 0.408
Cl 2a 0.537 0.158 0.921
Cl 2a 0.466 0.228 0.223
Na has 6 Cl at 2.72–3.10 Å; Si has 4 Cl at 2.01–2.02 Å.
